# Phonons of KNa2SiF7 in DFT: K3Na7Li8Si6O3F36

Calculated with VASP (r²SCAN+rVV10) and phonopy.

## The displacements

| Run | Atom | Displacement (Å) | Energy above the undisplaced cell (meV) | Restoring force over displacement (eV/Å²) | Electronic steps |
| --- | --- | --- | --- | --- | --- |
| 1 | F 1 | −0.0155 0.0000 −0.0126 | 5.15 | 6.403 | 12 |
| 2 | F 1 | 0.0078 0.0135 −0.0126 | 6.38 | 13.703 | 12 |
| 3 | F 1 | 0.0078 −0.0135 −0.0126 | 6.53 | 14.715 | 12 |
| 4 | F 4 | 0.0078 0.0135 −0.0126 | 6.62 | 12.656 | 12 |
| 5 | F 4 | −0.0155 0.0000 −0.0126 | 4.96 | 6.105 | 12 |
| 6 | F 13 | 0.0078 0.0135 −0.0126 | 6.84 | 14.022 | 11 |
| 7 | F 13 | −0.0155 0.0000 −0.0126 | 5.10 | 6.883 | 12 |
| 8 | F 25 | −0.0155 0.0000 −0.0126 | 4.76 | 5.124 | 12 |
| 9 | F 25 | 0.0078 0.0135 −0.0126 | 4.87 | 5.691 | 12 |
| 10 | F 25 | 0.0078 −0.0135 −0.0126 | 4.32 | 2.920 | 12 |
| 11 | F 31 | −0.0155 0.0000 −0.0126 | 8.59 | 22.978 | 12 |
| 12 | F 31 | 0.0078 0.0135 −0.0126 | 5.25 | 7.357 | 12 |
| 13 | F 31 | 0.0078 −0.0135 −0.0126 | 4.93 | 6.124 | 12 |
| 14 | Na 43 | −0.0155 0.0000 −0.0126 | 4.80 | 4.625 | 12 |
| 15 | Na 43 | 0.0078 0.0135 −0.0126 | 4.44 | 2.747 | 12 |
| 16 | Na 43 | 0.0078 −0.0135 −0.0126 | 4.68 | 4.371 | 12 |
| 17 | Si 55 | 0.0078 0.0135 −0.0126 | 11.72 | 39.936 | 12 |
| 18 | Si 55 | −0.0155 0.0000 −0.0126 | 11.88 | 40.646 | 11 |
| 19 | K 61 | 0.0078 0.0135 −0.0126 | 4.18 | 2.555 | 11 |
| 20 | K 61 | −0.0155 0.0000 −0.0126 | 4.38 | 3.114 | 12 |
| 21 | F 1 | 0.0155 0.0000 0.0126 | 4.91 | 6.446 | 12 |
| 22 | F 1 | −0.0078 −0.0135 0.0126 | 6.77 | 14.503 | 12 |
| 23 | F 1 | −0.0078 0.0135 0.0126 | 6.97 | 15.286 | 12 |
| 24 | F 4 | −0.0078 −0.0135 0.0126 | 5.83 | 12.012 | 11 |
| 25 | F 13 | −0.0078 −0.0135 0.0126 | 6.14 | 13.381 | 12 |
| 26 | F 31 | 0.0155 0.0000 0.0126 | 7.67 | 20.828 | 13 |
| 27 | F 31 | −0.0078 −0.0135 0.0126 | 5.18 | 7.393 | 11 |
| 28 | F 31 | −0.0078 0.0135 0.0126 | 5.06 | 6.349 | 12 |
| 29 | Na 43 | 0.0155 0.0000 0.0126 | 4.73 | 4.904 | 12 |
| 30 | Na 43 | −0.0078 −0.0135 0.0126 | 4.41 | 4.129 | 12 |
| 31 | Na 43 | −0.0078 0.0135 0.0126 | 4.68 | 4.616 | 12 |
| 32 | Si 55 | −0.0078 −0.0135 0.0126 | 11.77 | 39.968 | 12 |
| 33 | K 61 | −0.0078 −0.0135 0.0126 | 4.36 | 2.589 | 12 |
| 34 | F 4 | 0.0155 0.0000 0.0126 | 5.01 | 6.194 | 12 |
| 35 | F 13 | 0.0155 0.0000 0.0126 | 5.17 | 6.980 | 12 |
| 36 | F 25 | 0.0155 0.0000 0.0126 | 4.77 | 5.126 | 12 |
| 37 | F 25 | −0.0078 −0.0135 0.0126 | 4.87 | 5.691 | 12 |
| 38 | F 25 | −0.0078 0.0135 0.0126 | 4.32 | 2.923 | 12 |
| 39 | Si 55 | 0.0155 0.0000 0.0126 | 11.86 | 40.590 | 12 |
| 40 | K 61 | 0.0155 0.0000 0.0126 | 4.37 | 3.107 | 12 |

## The run that the report quotes

```
DAV:   5    -0.478608024641E+03    0.89040E-03   -0.29408E-03   888   0.324E-01    0.218E-01
DAV:   6    -0.478607898035E+03    0.12661E-03   -0.99058E-04   904   0.146E-01    0.952E-02
DAV:   7    -0.478607733241E+03    0.16479E-03   -0.33700E-04   888   0.883E-02    0.345E-02
DAV:   8    -0.478607639694E+03    0.93547E-04   -0.50627E-05   832   0.347E-02    0.943E-03
DAV:   9    -0.478607647589E+03   -0.78951E-05   -0.21962E-05   672   0.212E-02    0.701E-03
DAV:  10    -0.478607632781E+03    0.14808E-04   -0.31654E-06   504   0.124E-02    0.207E-03
DAV:  11    -0.478607630808E+03    0.19733E-05   -0.14439E-06   408   0.559E-03
   1 F= -.47860763E+03 E0= -.47860763E+03  d E =-.392649E-16
```

```
  FREE ENERGIE OF THE ION-ELECTRON SYSTEM (eV)
  ---------------------------------------------------
  free  energy   TOTEN  =      -478.60763081 eV

  energy  without entropy=     -478.60763081  energy(sigma->0) =     -478.60763081
 POSITION                                       TOTAL-FORCE (eV/Angst)
 -----------------------------------------------------------------------------------
      1.19864     -4.37813     -8.51364         0.015426     -0.000615      0.001304
     -2.41117      1.89914     -8.51364         0.010722      0.002071     -0.004287
      4.80844      1.89914     -8.51364         0.006815     -0.001984     -0.006405
     -3.60980     -3.59963    -10.24408        -0.055389     -0.023990     -0.046393
      0.00000      2.67763     -4.39032         0.001380     -0.024953      0.001162
     -0.00000      2.67763    -10.24408         0.001392     -0.023068      0.002429
     -2.41116     -1.89914    -11.44052        -0.060512      0.000166     -0.033872
      1.19864      4.37813     -5.58676         0.012822     -0.001302     -0.003671
     -2.41116     -1.89914     -5.58676         0.010856      0.000134      0.002285
      0.00000     -2.67763     -7.31720         0.012293      0.024403      0.008718
     -0.00000     -2.67763    -13.17096        -0.001152      0.023647     -0.001356
      3.60980      3.59963     -7.31720        -0.000470      0.025672      0.000134
      3.60980      0.20392    -13.17096         0.005018     -0.024566      0.000842
     -3.60980      0.20392     -7.31720        -0.004813     -0.014662      0.001747
      3.60980      0.20392     -7.31720        -0.005355     -0.031845      0.004412
     -4.80844     -1.89914     -9.04764        -0.076634      0.003078     -0.029094
      2.41117     -1.89914     -9.04764        -0.010545      0.000820      0.010784
     -1.19864      4.37813     -9.04764        -0.009059      0.000469      0.003231
     -3.60980     -0.20392    -10.24408        -0.060049      0.020524     -0.044220
      3.60980     -0.20392    -10.24408         0.000855      0.024578      0.002025
     -3.60980     -0.20392     -4.39032         0.000580      0.023868      0.003805
      2.41116      1.89914    -11.97452        -0.003680      0.000145      0.008462
     -1.19864     -4.37813    -11.97452        -0.014478      0.001351      0.002039
      2.41116      1.89914     -6.12076        -0.010796     -0.004336      0.002294
      0.00000      0.00000     -8.78064         0.013687      0.006586      0.005591
     -0.00000      0.00000    -14.63440        -0.003113     -0.000688     -0.000135
     -0.00000     -0.00000     -2.92688         0.002748     -0.001922     -0.004805
      0.00000     -0.00000     -5.85376         0.013394     -0.006136      0.007645
      0.00000     -0.00000    -11.70752         0.002533      0.000738     -0.004609
      0.00000      0.00000     -0.00000        -0.002479      0.001286     -0.002399
      1.19864     -4.37813     -6.12076         0.021448      0.003492      0.015075
     -2.41117      1.89914     -6.12076         0.010564     -0.000851      0.012418
     -2.41117      1.89914    -11.97452         0.005624     -0.002657      0.003948
     -2.41116     -1.89914     -9.04764        -0.155520      0.004265     -0.151848
      4.80845     -1.89914     -9.04764         0.005496      0.003107      0.011742
      1.19864      4.37813     -9.04764         0.015693      0.000738      0.010492
     -1.19864     -4.37813     -8.51364        -0.001500     -0.007797      0.000592
     -4.80845      1.89914     -8.51364        -0.013012     -0.002371     -0.015124
      2.41116      1.89914     -8.51364        -0.008957     -0.001954     -0.004937
      2.41117     -1.89914     -5.58676        -0.209120     -0.001189     -0.197591
      2.41117     -1.89914    -11.44052        -0.003466      0.001389     -0.008053
     -1.19864      4.37813    -11.44052        -0.013444      0.003782     -0.006057
     -5.71278     -0.78557     -7.31720         0.006287     -0.006342      0.010498
      1.50683     -0.78557     -7.31720        -0.014831      0.005709     -0.015362
      1.50683     -0.78557    -13.17096        -0.000670     -0.004470      0.007031
     -1.50683      0.78557     -4.39032        -0.005589      0.006561     -0.008343
     -1.50683      0.78557    -10.24408        -0.002218     -0.009947     -0.001017
      5.71278      0.78557    -10.24408         0.002138      0.002240     -0.004544
     -2.10298     -5.49169    -10.24408         0.002723      0.009582      0.009845
      1.50683      0.78557     -4.39032        -0.000999      0.020536      0.013364
      1.50683      0.78557    -10.24408        -0.004499      0.003286      0.005641
     -1.50683     -0.78557     -7.31720        -0.014866     -0.015194     -0.029765
     -1.50683     -0.78557    -13.17096         0.004587     -0.006128     -0.003315
      2.10298      5.49169     -7.31720        -0.001728     -0.005597     -0.007070
     -3.62534     -1.89036    -10.25668         0.636561      0.001230      0.505652
      3.60980     -1.89036    -10.24408        -0.001777      0.000704     -0.007917
     -0.00000      4.38690    -10.24408        -0.002326     -0.000043     -0.008002
      0.00000     -4.38690     -7.31720        -0.029388     -0.000339     -0.023650
     -3.60980      1.89036     -7.31720         0.004750     -0.010593      0.003316
      3.60980      1.89036     -7.31720         0.004214      0.009542      0.003428
      0.00000      2.38685    -13.17096         0.009826      0.017554     -0.009863
      3.60980     -3.89041     -7.31720         0.009079     -0.004949     -0.009312
      0.00000      2.38685     -7.31720        -0.002635      0.005916     -0.003073
     -0.00000     -2.38685    -10.24408        -0.023656     -0.002301      0.006462
     -3.60980      3.89041    -10.24408         0.002610     -0.006537      0.001429
     -0.00000     -2.38685     -4.39032        -0.023400     -0.009845      0.006251
 -----------------------------------------------------------------------------------
    total drift:                                0.000209     -0.000022      0.000312
```

## Frequencies at the wave vectors that the supercell holds, in THz

(−0.333, 0.333, −0.333): 1.76 2.16 2.43 2.44 2.79 2.92 3.06 3.09 3.19 3.25 3.27 3.49 3.76 3.81 3.95 4.06 4.44 4.49 4.61 4.86 4.93 5.09 5.34 5.82 5.83 6.18 6.45 6.55 7.04 7.13 7.79 7.88 8.12 8.19 8.41 8.46 8.53 8.66 8.80 9.25 9.60 10.40 11.90 11.97 11.98 12.03 12.21 12.36 14.15 14.18 14.41 14.42 14.73 14.75 14.90 15.00 15.56 15.58 19.98 20.00 21.67 21.73 22.18 23.19 23.55 23.60

Further known sources of error: the phonons' missing dipole–dipole term.
